# A pull to the peak of the stress for F1-1: K2TlAgHg2Sb6O18

Its self-consistent runs, the preliminary ones and those for corrections included. Energies and band edges depend on the program, functional, cutoff and k-points. A gap that is reported also takes in k-points off these meshes
| Program | Functional | Cutoff (eV) | Cell | Å³/atom | k-points | Energy (eV) | Band edges on its mesh (eV) | Pressure (GPa) | Largest force (eV/Å) |
| --- | --- | --- | --- | --- | --- | --- | --- | --- | --- |
| Our DFT code | r2scan+rvv10 | 500 | K4Tl2Ag2Hg4Sb12O36 | 14.049 | 7 | −197997.71066 | 9.0199 10.7506 | 0.000 | 0.0044 |
| Our DFT code | r2scan+rvv10 | 500 | K4Tl2Ag2Hg4Sb12O36 | 14.049 | 26 | −197997.71024 | 9.0798 10.7506 | 0.001 | 0.0045 |
| Our DFT code | r2scan+rvv10 | 500 | K4Tl2Ag2Hg4Sb12O36 | 14.110 | 19 | −197997.66030 | 8.9985 10.6372 | −0.591 | 0.0010 |
| Our DFT code | r2scan+rvv10 | 500 | K4Tl2Ag2Hg4Sb12O36 | 14.251 | 19 | −197997.60438 | 8.8190 10.3797 | −1.844 | 0.0009 |
| Our DFT code | r2scan+rvv10 | 500 | K4Tl2Ag2Hg4Sb12O36 | 14.251 | 19 | −197997.59922 | 8.8172 10.3848 | −1.889 | 0.0012 |
| Our DFT code | r2scan+rvv10 | 500 | K4Tl2Ag2Hg4Sb12O36 | 14.109 | 19 | −197997.62132 | 8.9977 10.6389 | −0.568 | 0.0012 |
| Our DFT code | r2scan+rvv10 | 500 | K4Tl2Ag2Hg4Sb12O36 | 14.109 | 19 | −197997.62367 | 8.9983 10.6391 | −0.540 | 0.0004 |
| Our DFT code | r2scan+rvv10 | 500 | K4Tl2Ag2Hg4Sb12O36 | 14.109 | 19 | −197997.63547 | 8.9914 10.6386 | −0.575 | 0.0006 |
| Our DFT code | r2scan+rvv10 | 500 | K4Tl2Ag2Hg4Sb12O36 | 14.113 | 19 | −197997.66122 | 8.9929 10.6307 | −0.622 | 0.0017 |
| Our DFT code | r2scan+rvv10 | 500 | K4Tl2Ag2Hg4Sb12O36 | 14.300 | 19 | −197996.95890 | 8.7541 10.2825 | −2.204 | 0.0006 |
| Our DFT code | r2scan+rvv10 | 500 | K4Tl2Ag2Hg4Sb12O36 | 14.317 | 19 | −197996.96024 | 8.7322 10.2529 | −2.344 | 0.0012 |
| Our DFT code | r2scan+rvv10 | 500 | K4Tl2Ag2Hg4Sb12O36 | 14.571 | 19 | −197994.91477 | 8.4588 9.7627 | −3.678 | 0.0043 |
| Our DFT code | r2scan+rvv10 | 500 | K4Tl2Ag2Hg4Sb12O36 | 14.643 | 19 | −197994.93245 | 8.3709 9.6374 | −4.098 | 0.0088 |
| Our DFT code | r2scan+rvv10 | 500 | K4Tl2Ag2Hg4Sb12O36 | 14.657 | 19 | −197994.93275 | 8.3543 9.6136 | −4.190 | 0.0119 |
| Our DFT code | r2scan+rvv10 | 500 | K4Tl2Ag2Hg4Sb12O36 | 14.982 | 19 | −197992.07393 | 8.0725 9.1875 | −3.757 | 0.0111 |
| Our DFT code | r2scan+rvv10 | 500 | K4Tl2Ag2Hg4Sb12O36 | 15.058 | 19 | −197992.11594 | 7.9886 9.0746 | −4.193 | 0.0034 |
| Our DFT code | r2scan+rvv10 | 500 | K4Tl2Ag2Hg4Sb12O36 | 15.063 | 19 | −197992.12087 | 7.9850 9.0696 | −4.213 | 0.0109 |
| Our DFT code | r2scan+rvv10 | 500 | K4Tl2Ag2Hg4Sb12O36 | 15.457 | 19 | −197989.97407 | 7.9359 8.6268 | −4.097 | 0.0060 |
| Our DFT code | r2scan+rvv10 | 500 | K4Tl2Ag2Hg4Sb12O36 | 15.457 | 23 | −197989.97400 | 7.9354 8.6268 | −4.097 | 0.0063 |
| Our DFT code | r2scan+rvv10 | 500 | K4Tl2Ag2Hg4Sb12O36 | 15.303 | 23 | −197990.04779 | 8.1332 8.8243 | −3.238 | 0.0037 |
| Our DFT code | r2scan+rvv10 | 500 | K4Tl2Ag2Hg4Sb12O36 | 15.231 | 23 | −197990.05903 | 8.2237 8.9149 | −2.833 | 0.0045 |
| Our DFT code | r2scan+rvv10 | 500 | K4Tl2Ag2Hg4Sb12O36 | 15.232 | 23 | −197990.05941 | 8.2249 8.9133 | −2.831 | 0.0084 |
| Our DFT code | r2scan+rvv10 | 500 | K4Tl2Ag2Hg4Sb12O36 | 14.489 | 19 | −197996.08095 | 8.5265 9.9298 | −3.414 | 0.0063 |
| Our DFT code | r2scan+rvv10 | 500 | K4Tl2Ag2Hg4Sb12O36 | 14.477 | 19 | −197996.08144 | 8.5399 9.9490 | −3.326 | 0.0050 |
| Our DFT code | r2scan+rvv10 | 500 | K4Tl2Ag2Hg4Sb12O36 | 14.861 | 19 | −197993.52559 | 8.1907 9.2616 | −5.256 | 0.0042 |
| Our DFT code | r2scan+rvv10 | 500 | K4Tl2Ag2Hg4Sb12O36 | 14.819 | 19 | −197993.53463 | 8.2354 9.3302 | −4.974 | 0.0044 |
| Our DFT code | r2scan+rvv10 | 500 | K4Tl2Ag2Hg4Sb12O36 | 14.738 | 19 | −197994.26278 | 8.2848 9.4689 | −4.605 | 0.0087 |
| Our DFT code | r2scan+rvv10 | 500 | K4Tl2Ag2Hg4Sb12O36 | 14.941 | 19 | −197992.75415 | 8.1604 9.1234 | −5.441 | 0.0115 |
| Our DFT code | r2scan+rvv10 | 500 | K4Tl2Ag2Hg4Sb12O36 | 14.941 | 23 | −197992.75418 | 8.1463 9.1234 | −5.441 | 0.0115 |
| Our DFT code | r2scan+rvv10 | 500 | K4Tl2Ag2Hg4Sb12O36 | 14.905 | 23 | −197992.76274 | 8.1768 9.1825 | −5.226 | 0.0097 |
